# A search for the whole electrode reaction for F1-1: Mg2SbP3O12

Its self-consistent runs, the preliminary ones and those for corrections included. Energies and band edges depend on the cutoff and k-points, and different programs and functionals share no zero
| Program | Functional | Cutoff (eV) | Cell | Å³/atom | k-points | Energy (eV) | Pressure (GPa) | Largest force (eV/Å) |
| --- | --- | --- | --- | --- | --- | --- | --- | --- |
| VASP | r2scan+rvv10 (spin) | 500 | Mg8P8O28 | 10.971 | 6 | −388.60160 |  | 0.1487 |
| VASP | r2scan+rvv10 | 600 | Mg8P8O28 | 10.720 | 4 | −388.78906 | 0.082 | 0.0201 |
| VASP | r2scan+rvv10 | 600 | Mg8P8O28 | 10.720 | 20 | −388.79124 | 0.060 | 0.0216 |
| VASP | r2scan+rvv10 (spin) | 500 | Sb2P2O10 | 12.502 | 12 | −153.68007 |  | 0.0448 |
| VASP | r2scan+rvv10 | 600 | Sb2P2O10 | 12.291 | 10 | −153.72319 | 0.168 | 0.0163 |
| VASP | r2scan+rvv10 | 600 | Sb2P2O10 | 12.291 | 44 | −153.72470 | 0.151 | 0.0181 |
| VASP | r2scan+rvv10 (spin) | 500 | Li8P56 | 21.228 | 3 | −541.22919 |  | 0.2058 |
| VASP | r2scan+rvv10 | 600 | Li8P56 | 20.713 | 3 | −541.41768 | 0.003 | 0.0269 |
| VASP | r2scan+rvv10 | 600 | Li8P56 | 20.713 | 5 | −541.45326 | 0.039 | 0.0178 |
| VASP | r2scan+rvv10 (spin) | 500 | Mg1O1 | 9.263 | 16 | −15.89598 |  | 0.0000 |
| VASP | r2scan+rvv10 | 600 | Mg1O1 | 9.173 | 16 | −15.89379 | 0.041 | 0.0000 |
| VASP | r2scan+rvv10 | 600 | Mg1O1 | 9.173 | 47 | −15.89402 | 0.042 | 0.0000 |
| VASP | r2scan+rvv10 (spin) | 500 | Li6P2O8 | 9.560 | 12 | −130.10770 |  | 0.0732 |
| VASP | r2scan+rvv10 | 600 | Li6P2O8 | 9.485 | 10 | −130.15363 | 0.030 | 0.0210 |
| VASP | r2scan+rvv10 | 600 | Li6P2O8 | 9.485 | 36 | −130.15378 | 0.026 | 0.0209 |
| VASP | r2scan+rvv10 (spin) | 500 | Sb2 | 31.267 | 16 | −50.72535 |  | 0.1030 |
| VASP | r2scan+rvv10 | 600 | Sb2 | 31.322 | 16 | −50.73138 | −0.030 | 0.0130 |
| VASP | r2scan+rvv10 | 600 | Sb2 | 31.322 | 44 | −50.67045 | −0.463 | 0.1047 |
| VASP | r2scan+rvv10 | 600 | Sb2 | 30.870 | 44 | −50.67575 | 0.021 | 0.0039 |
